# Powder patterns and thermal motion: RbMgAuBr4, polymorph S8

DFT here is VASP in r²SCAN+rVV10.

The nominal charges in RbMgAuBr4 are Rb +1, Mg +2, Au +1 and Br -1.

Conventional cell of polymorph S8 at 300 K, from DFT's static cell and the learned potential's expansion by zero-point and thermal motion together
| Space group | a (Å) | b | c | α (°) | β | γ |
| --- | --- | --- | --- | --- | --- | --- |
| P2_1 | 10.145 | 6.847 | 12.780 | 90.0 | 104.8 | 90.0 |

Its highest X-ray peaks from 2θ = 3.1° to 70°, simulated for a wavelength of 1.5406 Å and lines 0.12° wide, each given by the reflection that adds the most at its top, and how far the learned potential's own cell would shift that
| h k l | d (Å) | 2θ (°) | Peak's height (highest = 100) | Shift in 2θ (°) |
| --- | --- | --- | --- | --- |
| 0 0 1 | 12.354 | 7.15 | 65 | 0.03 |
| 0 2 1 | 3.299 | 27.01 | 53 | 0.03 |
| 2 1 −3 | 3.219 | 27.69 | 100 | 0.12 |
| 1 2 1 | 3.064 | 29.12 | 38 | 0.04 |
| 2 0 3 | 2.818 | 31.73 | 54 | 0.14 |
| 2 1 −4 | 2.732 | 32.75 | 36 | 0.15 |

Mean square displacements in S8 at 300 K, in the learned potential (Å²)
| Mg | Br | Rb | Au |
| --- | --- | --- | --- |
| 0.0224 | 0.0309 | 0.0335 | 0.0319 |

Limits and warnings
Texture, absorption, anomalous scattering and diffuse scattering are left out.
In S8 44% of the rms force at 600 K isn't harmonic, so its values at that temperature and above are rough.
No separate long-range electric term is added to the phonons, so the splitting of longitudinal from transverse optical modes is missing at Γ and rough near it.
